# A search under pressure: LiSn2Pd2Cl9

DFT here is VASP in r²SCAN+rVV10.

S593 at 5 GPa, as DFT relaxed it:
C2/c; a 16.100, b 5.957, c 14.204, α 90.0, β 123.1, γ 90.0
Li 4d 0.750 0.250 0.000
Sn 8f 0.905 0.866 0.852
Pd 8f 0.650 0.727 0.842
Cl 8f 0.592 0.589 0.380
Cl 8f 0.038 0.737 0.059
Cl 8f 0.270 0.964 0.168
Cl 4e 0.500 0.924 0.750
Cl 8f 0.301 0.941 0.434
Li has 6 Cl at 2.35–2.57 Å; Sn has 6 Cl at 2.60–3.11 Å; Pd has 4 Cl at 2.27–2.34 Å.

VASP's OSZICAR for S593 at 5 GPa, and the stress from its OUTCAR, to which the script adds a correction for the finite basis (the Pulay stress):
       N       E                     dE             d eps       ncg     rms          rms(c)
DAV:   1    -0.323027841448E+03   -0.32303E+03   -0.73602E+00  7216   0.316E+01    0.690E+00
DAV:   2    -0.322052106189E+03    0.97574E+00   -0.40125E+00  8096   0.257E+01    0.457E+00
DAV:   3    -0.322123945486E+03   -0.71839E-01   -0.10160E+00  9128   0.632E+00    0.221E+00
DAV:   4    -0.322135172556E+03   -0.11227E-01   -0.12225E-01  9008   0.303E+00    0.138E+00
DAV:   5    -0.322144008999E+03   -0.88364E-02   -0.48161E-02  8896   0.154E+00    0.455E-01
DAV:   6    -0.322143417320E+03    0.59168E-03   -0.68907E-03  8720   0.823E-01    0.317E-01
DAV:   7    -0.322143397888E+03    0.19433E-04   -0.11720E-03  9168   0.210E-01    0.248E-01
DAV:   8    -0.322143268353E+03    0.12953E-03   -0.23219E-04  7640   0.141E-01    0.129E-01
DAV:   9    -0.322143043674E+03    0.22468E-03   -0.27321E-04  7712   0.124E-01    0.172E-02
DAV:  10    -0.322143025574E+03    0.18100E-04   -0.13496E-05  3856   0.560E-02    0.118E-02
DAV:  11    -0.322143015405E+03    0.10168E-04   -0.92412E-06  3328   0.518E-02    0.389E-03
DAV:  12    -0.322143000589E+03    0.14817E-04   -0.81573E-06  3136   0.471E-02    0.248E-03
DAV:  13    -0.322142998250E+03    0.23391E-05   -0.66869E-06  3136   0.444E-02
   1 F= -.32214300E+03 E0= -.32214300E+03  d E =-.313347E-55
  in kB      48.30553    47.19665    47.21654    -0.00000    -0.00000    -0.38601
  external pressure =       47.57 kB  Pullay stress =        0.00 kB

S430 at 5 GPa, as DFT relaxed it:
Cm; a 8.745, b 13.377, c 5.482, α 90.0, β 116.2, γ 90.0
Li 2a 0.121 0.000 0.704
Sn 4b 0.708 0.843 0.914
Pd 4b 0.168 0.860 0.281
Cl 4b 0.339 0.873 0.737
Cl 4b 0.553 0.785 0.352
Cl 2a 0.648 0.000 0.619
Cl 2a 0.284 0.000 0.194
Cl 4b 0.488 0.644 0.820
Cl 2a 0.873 0.000 0.273
Li has 6 Cl at 2.40–2.50 Å; Sn has 5 Cl at 2.56–2.96 Å; Pd has 4 Cl at 2.28–2.31 Å.

VASP's OSZICAR for S430 at 5 GPa, and the stress from its OUTCAR, to which the script adds a correction for the finite basis (the Pulay stress):
       N       E                     dE             d eps       ncg     rms          rms(c)
DAV:   1    -0.161142768116E+03   -0.16114E+03   -0.32181E+00  8312   0.204E+01    0.317E+00
DAV:   2    -0.161053552688E+03    0.89215E-01   -0.44178E-01  7480   0.112E+01    0.158E+00
DAV:   3    -0.161073803444E+03   -0.20251E-01   -0.14727E-01  8672   0.294E+00    0.118E+00
DAV:   4    -0.161080948736E+03   -0.71453E-02   -0.25978E-02  8376   0.170E+00    0.534E-01
DAV:   5    -0.161081776055E+03   -0.82732E-03   -0.67124E-03  8296   0.102E+00    0.150E-01
DAV:   6    -0.161081832414E+03   -0.56360E-04   -0.16216E-03  8584   0.252E-01    0.584E-02
DAV:   7    -0.161081802717E+03    0.29697E-04   -0.21036E-04  8160   0.118E-01    0.267E-02
DAV:   8    -0.161081752097E+03    0.50619E-04   -0.48532E-05  5984   0.576E-02    0.104E-02
DAV:   9    -0.161081724234E+03    0.27864E-04   -0.11661E-05  4616   0.381E-02    0.369E-03
DAV:  10    -0.161081717133E+03    0.71012E-05   -0.19960E-06  3168   0.327E-02    0.210E-03
DAV:  11    -0.161081714999E+03    0.21335E-05   -0.14481E-06  3224   0.246E-02
   1 F= -.16108171E+03 E0= -.16108171E+03  d E =-.250825E-19
  in kB      48.20662    47.94129    48.06815     0.00000     0.00000     0.13809
  external pressure =       48.07 kB  Pullay stress =        0.00 kB

S123 at 5 GPa, as DFT relaxed it:
P1; a 6.475, b 6.895, c 13.839, α 82.8, β 77.4, γ 77.6
Li 0.086 0.852 0.795
Li 0.642 0.626 0.314
Sn 0.972 0.490 0.549
Sn 0.657 0.122 0.734
Sn 0.471 0.473 0.041
Sn 0.216 0.087 0.242
Pd 0.233 0.906 0.537
Pd 0.260 0.055 0.958
Pd 0.753 0.887 0.021
Pd 0.746 0.060 0.443
Cl 0.741 0.475 0.730
Cl 0.401 0.813 0.849
Cl 0.820 0.138 0.901
Cl 0.882 0.657 0.906
Cl 0.196 0.646 0.658
Cl 0.154 0.118 0.662
Cl 0.682 0.830 0.573
Cl 0.607 0.314 0.546
Cl 0.305 0.311 0.836
Cl 0.275 0.455 0.233
Cl 0.870 0.813 0.336
Cl 0.277 0.167 0.422
Cl 0.319 0.693 0.414
Cl 0.701 0.636 0.142
Cl 0.647 0.109 0.140
Cl 0.187 0.817 0.083
Cl 0.103 0.293 0.066
Cl 0.810 0.293 0.313
Li has 4 or 5 Cl at 2.24–2.68 Å; Sn has 5 to 7 Cl at 2.58–3.11 Å; Pd has 4 Cl at 2.27–2.31 Å.

VASP's OSZICAR for S123 at 5 GPa, and the stress from its OUTCAR, to which the script adds a correction for the finite basis (the Pulay stress):
       N       E                     dE             d eps       ncg     rms          rms(c)
DAV:   1    -0.322172562532E+03   -0.32217E+03   -0.58669E+00 10120   0.131E+01    0.334E+00
DAV:   2    -0.322215638132E+03   -0.43076E-01   -0.54831E-01 12840   0.695E+00    0.272E+00
DAV:   3    -0.322233325334E+03   -0.17687E-01   -0.90152E-02 13120   0.246E+00    0.163E+00
DAV:   4    -0.322246274946E+03   -0.12950E-01   -0.43301E-02 12872   0.156E+00    0.419E-01
DAV:   5    -0.322246525559E+03   -0.25061E-03   -0.76980E-03 12832   0.734E-01    0.232E-01
DAV:   6    -0.322246342133E+03    0.18343E-03   -0.12642E-03 13096   0.300E-01    0.139E-01
DAV:   7    -0.322246142713E+03    0.19942E-03   -0.43268E-04 12288   0.149E-01    0.506E-02
DAV:   8    -0.322246031703E+03    0.11101E-03   -0.32320E-05  6520   0.793E-02    0.251E-02
DAV:   9    -0.322245975745E+03    0.55958E-04   -0.22208E-05  6024   0.596E-02    0.111E-02
DAV:  10    -0.322245960353E+03    0.15392E-04   -0.79544E-06  4512   0.461E-02    0.510E-03
DAV:  11    -0.322245948075E+03    0.12279E-04   -0.58735E-06  4480   0.482E-02    0.280E-03
DAV:  12    -0.322245945575E+03    0.25000E-05   -0.48891E-06  4480   0.377E-02
   1 F= -.32224595E+03 E0= -.32224595E+03  d E =-.625787E-50
  in kB      48.10882    47.62548    47.88991     0.08787     0.18734    -0.35424
  external pressure =       47.87 kB  Pullay stress =        0.00 kB

S1 at 5 GPa, as DFT relaxed it:
P1; a 6.213, b 6.247, c 8.987, α 73.8, β 74.2, γ 64.6
Li 0.233 0.323 0.728
Sn 0.072 0.842 0.888
Sn 0.557 0.240 0.338
Pd 0.880 0.807 0.169
Pd 0.910 0.302 0.145
Cl 0.859 0.279 0.823
Cl 0.606 0.315 0.568
Cl 0.612 0.822 0.424
Cl 0.023 0.755 0.664
Cl 0.660 0.690 0.065
Cl 0.137 0.356 0.417
Cl 0.288 0.344 0.987
Cl 0.132 0.913 0.258
Cl 0.442 0.878 0.771
Li has 5 Cl at 2.36–2.48 Å; Sn has 3 or 4 Cl at 2.33–2.79 Å; Pd has 3 Cl at 2.28–2.47 Å; Sn–Pd contacts of 2.48–2.50 Å.

VASP's OSZICAR for S1 at 5 GPa, and the stress from its OUTCAR, to which the script adds a correction for the finite basis (the Pulay stress):
       N       E                     dE             d eps       ncg     rms          rms(c)
DAV:   1    -0.160986672336E+03   -0.16099E+03   -0.27445E+00  7712   0.141E+01    0.278E+00
DAV:   2    -0.160985172796E+03    0.14995E-02   -0.25681E-01  8456   0.507E+00    0.171E+00
DAV:   3    -0.160988235551E+03   -0.30628E-02   -0.51516E-02  8680   0.242E+00    0.829E-01
DAV:   4    -0.160991090920E+03   -0.28554E-02   -0.17508E-02  8264   0.848E-01    0.292E-01
DAV:   5    -0.160990719156E+03    0.37176E-03   -0.18608E-03  8448   0.411E-01    0.205E-01
DAV:   6    -0.160990608582E+03    0.11057E-03   -0.11529E-03  7808   0.148E-01    0.659E-02
DAV:   7    -0.160990609091E+03   -0.50918E-06   -0.11547E-04  7576   0.110E-01    0.309E-02
DAV:   8    -0.160990598567E+03    0.10524E-04   -0.74433E-06  4000   0.547E-02    0.151E-02
DAV:   9    -0.160990595336E+03    0.32305E-05   -0.36240E-06  3448   0.462E-02
   1 F= -.16099060E+03 E0= -.16099060E+03  d E =-.154974E-13
  in kB      48.10113    48.00140    47.85232    -0.09804    -0.04337    -0.05549
  external pressure =       47.98 kB  Pullay stress =        0.00 kB

SnPd3 at 5 GPa, as DFT relaxed it:
Pm-3m; a 3.952, b 3.952, c 3.952, α 90.0, β 90.0, γ 90.0
Sn 1b 0.500 0.500 0.500
Pd 3d 0.500 0.000 0.000
Sn has 12 neighbours at 2.79 Å; Pd has 12 neighbours at 2.79 Å.

VASP's OSZICAR for SnPd3 at 5 GPa, and the stress from its OUTCAR, to which the script adds a correction for the finite basis (the Pulay stress):
       N       E                     dE             d eps       ncg     rms          rms(c)
DAV:   1    -0.895881330145E+02   -0.89588E+02   -0.95113E-01  4480   0.120E+01    0.123E+00
DAV:   2    -0.895748794929E+02    0.13254E-01   -0.10843E-01  6048   0.470E+00    0.856E-01
DAV:   3    -0.895751881545E+02   -0.30866E-03   -0.74248E-03  5312   0.167E+00    0.605E-01
DAV:   4    -0.895749783959E+02    0.20976E-03   -0.19255E-03  5104   0.608E-01    0.215E-01
DAV:   5    -0.895750025822E+02   -0.24186E-04   -0.42488E-04  5504   0.156E-01    0.474E-02
DAV:   6    -0.895750046601E+02   -0.20778E-05   -0.34456E-05  5312   0.736E-02    0.165E-02
DAV:   7    -0.895750019212E+02    0.27389E-05   -0.56649E-06  3584   0.260E-02    0.469E-03
DAV:   8    -0.895750025271E+02   -0.60593E-06   -0.88663E-07  3520   0.198E-02
   1 F= -.89575003E+02 E0= -.89573100E+02  d E =-.380442E-02
  in kB      40.23271    40.23271    40.23271    -0.00000     0.00000     0.00000
  external pressure =       40.23 kB  Pullay stress =        0.00 kB

SnCl4 at 5 GPa, as DFT relaxed it:
Cc; a 33.290, b 6.736, c 5.931, α 90.0, β 90.1, γ 90.0
Sn 4a 0.451 0.328 0.700
Sn 4a 0.118 0.329 0.696
Sn 4a 0.284 0.330 0.364
Cl 4a 0.496 0.113 0.531
Cl 4a 0.076 0.382 0.357
Cl 4a 0.163 0.119 0.527
Cl 4a 0.073 0.112 0.864
Cl 4a 0.493 0.617 0.538
Cl 4a 0.159 0.381 0.037
Cl 4a 0.243 0.618 0.207
Cl 4a 0.240 0.115 0.190
Cl 4a 0.330 0.118 0.535
Cl 4a 0.406 0.116 0.872
Cl 4a 0.410 0.618 0.856
Cl 4a 0.326 0.617 0.526
Sn has 6 Cl at 2.30–2.58 Å.

VASP's OSZICAR for SnCl4 at 5 GPa, and the stress from its OUTCAR, to which the script adds a correction for the finite basis (the Pulay stress):
       N       E                     dE             d eps       ncg     rms          rms(c)
DAV:   1    -0.316715088063E+03   -0.31672E+03   -0.58913E+00  9648   0.192E+01    0.477E+00
DAV:   2    -0.316703866423E+03    0.11222E-01   -0.59761E-01 10192   0.896E+00    0.278E+00
DAV:   3    -0.316718427448E+03   -0.14561E-01   -0.14963E-01 10664   0.397E+00    0.990E-01
DAV:   4    -0.316719777896E+03   -0.13504E-02   -0.25786E-02  9736   0.162E+00    0.647E-01
DAV:   5    -0.316719112287E+03    0.66561E-03   -0.29596E-03  9808   0.408E-01    0.311E-01
DAV:   6    -0.316718803099E+03    0.30919E-03   -0.16639E-03 10496   0.379E-01    0.622E-02
DAV:   7    -0.316718758285E+03    0.44814E-04   -0.29287E-04  7944   0.110E-01    0.587E-02
DAV:   8    -0.316718703626E+03    0.54659E-04   -0.21881E-05  4720   0.887E-02    0.166E-02
DAV:   9    -0.316718676022E+03    0.27604E-04   -0.96012E-05  6472   0.524E-02    0.138E-02
DAV:  10    -0.316718678386E+03   -0.23642E-05   -0.10377E-05  4440   0.645E-02
   1 F= -.31671868E+03 E0= -.31671868E+03  d E =-.539187E-17
  in kB      49.47824    46.95985    49.58598     0.00000     0.00000     0.01116
  external pressure =       48.67 kB  Pullay stress =        0.00 kB

PdCl2 at 5 GPa, as DFT relaxed it:
P21/c; a 5.276, b 3.523, c 6.435, α 90.0, β 108.1, γ 90.0
Pd 2b 0.500 0.500 0.500
Cl 4e 0.776 0.742 0.318
Pd has 4 Cl at 2.29–2.30 Å.

VASP's OSZICAR for PdCl2 at 5 GPa, and the stress from its OUTCAR, to which the script adds a correction for the finite basis (the Pulay stress):
       N       E                     dE             d eps       ncg     rms          rms(c)
DAV:   1    -0.690851533849E+02   -0.69085E+02   -0.13063E+00  5696   0.110E+01    0.183E+00
DAV:   2    -0.690847539867E+02    0.39940E-03   -0.77092E-02  7048   0.419E+00    0.117E+00
DAV:   3    -0.690861220712E+02   -0.13681E-02   -0.68603E-03  6976   0.107E+00    0.733E-01
DAV:   4    -0.690867461052E+02   -0.62403E-03   -0.22293E-03  6552   0.501E-01    0.104E-01
DAV:   5    -0.690867551110E+02   -0.90059E-05   -0.20074E-04  6992   0.146E-01    0.479E-02
DAV:   6    -0.690867580183E+02   -0.29072E-05   -0.27222E-05  6632   0.663E-02    0.238E-02
DAV:   7    -0.690867593596E+02   -0.13413E-05   -0.48572E-06  4248   0.214E-02
   1 F= -.69086759E+02 E0= -.69086759E+02  d E =-.420680E-61
  in kB      45.47275    46.15714    45.72535     0.00000     0.00000     0.15695
  external pressure =       45.79 kB  Pullay stress =        0.00 kB

Li2SnCl6 at 5 GPa, as DFT relaxed it:
R-3; a 6.022, b 6.022, c 16.257, α 90.0, β 90.0, γ 120.0
Li 6c 0.667 0.333 0.165
Sn 3b 0.333 0.667 0.167
Cl 18f 0.004 0.334 0.082
Li has 6 Cl at 2.44–2.45 Å; Sn has 6 Cl at 2.43 Å.

VASP's OSZICAR for Li2SnCl6 at 5 GPa, and the stress from its OUTCAR, to which the script adds a correction for the finite basis (the Pulay stress):
       N       E                     dE             d eps       ncg     rms          rms(c)
DAV:   1    -0.812306711064E+02   -0.81231E+02   -0.16413E+00  5824   0.122E+01    0.251E+00
DAV:   2    -0.812299259868E+02    0.74512E-03   -0.11307E-01  6088   0.383E+00    0.149E+00
DAV:   3    -0.812325576319E+02   -0.26316E-02   -0.28697E-02  7248   0.221E+00    0.497E-01
DAV:   4    -0.812334029475E+02   -0.84532E-03   -0.48483E-03  6368   0.652E-01    0.275E-01
DAV:   5    -0.812335320187E+02   -0.12907E-03   -0.34323E-04  5608   0.109E-01    0.738E-02
DAV:   6    -0.812335305724E+02    0.14463E-05   -0.25133E-04  6960   0.117E-01    0.340E-02
DAV:   7    -0.812335369690E+02   -0.63966E-05   -0.18902E-05  6016   0.221E-02    0.275E-02
DAV:   8    -0.812335342668E+02    0.27022E-05   -0.36899E-07  3120   0.141E-02    0.274E-02
DAV:   9    -0.812335388912E+02   -0.46244E-05   -0.15647E-05  4864   0.227E-02    0.445E-02
DAV:  10    -0.812335414589E+02   -0.25678E-05   -0.17965E-06  2960   0.151E-02
   1 F= -.81233541E+02 E0= -.81233541E+02  d E =-.479599E-32
  in kB      48.54826    48.54826    48.79846     0.00000     0.00000     0.00000
  external pressure =       48.63 kB  Pullay stress =        0.00 kB
